# Tests for magnetic moments: EuAs3W3O18

The nominal charges in EuAs3W3O18 are Eu +3, As +5, W +6 and O -2.

Our DFT code, spin-polarised r²SCAN+U with U in eV of Eu 2.95, polymorph S2, seeded moments: free atoms (some lines and columns)
Crystal: 50 atoms, lattice volume = 657.096 Å³
Starting moments: Σ|m| = 12 μB on 2 of 50 sites
SCF iter   1: F=-128545.792423 eV  dr2=1.11e3  M=0.442 μB ∫|m|=0.946 μB
SCF iter   2: F=-127400.616158 eV  dr2=1.92e3  M=0.518 μB ∫|m|=0.892 μB
SCF iter  13: F=-129604.121235 eV  dr2=9.76e-2  M=12.000 μB ∫|m|=12.368 μB
SCF iter  25: F=-129604.195021 eV  dr2=5.52e-6  M=12.000 μB ∫|m|=12.373 μB
SCF converged after 25 iterations
Magnetization: 12.0000 μB (218.0000 up, 206.0000 down)
Absolute magnetization: 12.3748 μB (∫|ρ↑−ρ↓|, with the PAW one-centre terms)
E sigma→0 (E₀):  -129604.195021 eV

Our DFT code, spin-polarised r²SCAN+U with U in eV of Eu 2.95, polymorph S2, seeded moments: nominal charges (some lines and columns)
Crystal: 50 atoms, lattice volume = 657.096 Å³
Starting moments: Σ|m| = 11.4 μB on 2 of 50 sites
SCF iter   1: dr2=1.11e3  M=0.454 μB ∫|m|=0.931 μB
SCF iter   2: dr2=1.92e3  M=0.494 μB ∫|m|=0.857 μB
SCF iter  12: F=-129604.145273 eV  dr2=1.77e-2  M=12.000 μB ∫|m|=12.313 μB
SCF iter  22: F=-129604.150360 eV  dr2=1.59e-6  M=12.000 μB ∫|m|=12.321 μB
SCF converged after 22 iterations
Magnetization: 12.0000 μB (218.0000 up, 206.0000 down)
Absolute magnetization: 12.3222 μB (∫|ρ↑−ρ↓|, with the PAW one-centre terms)
E sigma→0 (E₀):  -129604.150360 eV

Our DFT code, spin-polarised r²SCAN+U with U in eV of Eu 2.95, polymorph S2, seeded moments: last state (some lines and columns)
Crystal: 50 atoms, lattice volume = 657.096 Å³
Starting moments: Σ|m| = 11.9 μB on 2 of 50 sites
SCF iter   1: dr2=1.11e3  M=0.498 μB ∫|m|=0.998 μB
SCF iter   2: dr2=1.92e3  M=0.520 μB ∫|m|=0.900 μB
SCF iter   9: dr2=2.56e-1  M=12.000 μB ∫|m|=12.348 μB
SCF iter  17: F=-129604.195440 eV  dr2=1.61e-5  M=12.000 μB ∫|m|=12.372 μB
SCF converged after 17 iterations
Magnetization: 12.0000 μB (218.0000 up, 206.0000 down)
Absolute magnetization: 12.3734 μB (∫|ρ↑−ρ↓|, with the PAW one-centre terms)
E sigma→0 (E₀):  -129604.195440 eV

Our DFT code, spin-polarised r²SCAN+U with U in eV of Eu 3.0, polymorph S3, seeded moments: free atoms (some lines and columns)
Crystal: 25 atoms, lattice volume = 331.549 Å³
Starting moments: Σ|m| = 6 μB on 1 of 25 sites
SCF iter   1: F=-64275.103227 eV  dr2=5.52e2  M=0.281 μB ∫|m|=0.489 μB
SCF iter   2: F=-63723.089487 eV  dr2=9.33e2  M=0.239 μB ∫|m|=0.440 μB
SCF iter  11: F=-64801.863291 eV  dr2=1.65e-2  M=6.000 μB ∫|m|=6.199 μB
SCF iter  21: F=-64801.877238 eV  dr2=2.17e-6  M=6.000 μB ∫|m|=6.198 μB
SCF converged after 21 iterations
Magnetization: 6.0000 μB (109.0000 up, 103.0000 down)
Absolute magnetization: 6.1982 μB (∫|ρ↑−ρ↓|, with the PAW one-centre terms)
E sigma→0 (E₀):  -64801.877238 eV

Our DFT code, spin-polarised r²SCAN+U with U in eV of Eu 3.0, polymorph S3, seeded moments: nominal charges (some lines and columns)
Crystal: 25 atoms, lattice volume = 331.549 Å³
Starting moments: Σ|m| = 5.7 μB on 1 of 25 sites
SCF iter   1: dr2=5.51e2  M=0.272 μB ∫|m|=0.464 μB
SCF iter   2: dr2=9.32e2  M=0.214 μB ∫|m|=0.522 μB
SCF iter   8: dr2=5.81e-3  M=6.000 μB ∫|m|=6.173 μB
SCF iter  15: F=-64801.877764 eV  dr2=8.28e-8  M=6.000 μB ∫|m|=6.197 μB
SCF converged after 15 iterations
Magnetization: 6.0000 μB (109.0000 up, 103.0000 down)
Absolute magnetization: 6.1978 μB (∫|ρ↑−ρ↓|, with the PAW one-centre terms)
E sigma→0 (E₀):  -64801.877764 eV

Our DFT code, spin-polarised r²SCAN+U with U in eV of Eu 3.0, polymorph S3, seeded moments: last state (some lines and columns)
Crystal: 25 atoms, lattice volume = 331.549 Å³
Starting moments: Σ|m| = 5.95 μB on 1 of 25 sites
SCF iter   1: dr2=5.50e2  M=0.316 μB ∫|m|=0.516 μB
SCF iter   2: dr2=9.31e2  M=0.242 μB ∫|m|=0.448 μB
SCF iter   9: dr2=1.11e-1  M=6.000 μB ∫|m|=6.186 μB
SCF iter  17: F=-64801.877759 eV  dr2=4.05e-6  M=6.000 μB ∫|m|=6.197 μB
SCF converged after 17 iterations
Magnetization: 6.0000 μB (109.0000 up, 103.0000 down)
Absolute magnetization: 6.1977 μB (∫|ρ↑−ρ↓|, with the PAW one-centre terms)
E sigma→0 (E₀):  -64801.877759 eV
